# More states and competing phases in DFT: In3Ag3N4O16

DFT here is VASP in r²SCAN+rVV10.

S9, as DFT relaxed it:
P1; a 5.862, b 10.464, c 12.035, α 67.7, β 79.3, γ 88.9
In 0.659 0.606 0.772
In 0.736 0.284 0.827
In 0.275 0.126 0.747
In 0.656 0.915 0.860
In 0.157 0.832 0.746
In 0.220 0.470 0.742
Ag 0.752 0.913 0.339
Ag 0.910 0.354 0.544
Ag 0.340 0.047 0.072
Ag 0.288 0.462 0.243
Ag 0.732 0.026 0.544
Ag 0.882 0.529 0.010
N 0.466 0.350 0.482
N 0.616 0.759 0.145
N 0.164 0.755 0.066
N 0.987 0.665 0.510
N 0.239 0.943 0.459
N 0.338 0.383 0.020
N 0.850 0.127 0.070
N 0.766 0.269 0.304
O 0.888 0.451 0.854
O 0.530 0.255 0.576
O 0.521 0.113 0.858
O 0.595 0.757 0.248
O 0.285 0.324 0.452
O 0.332 0.327 0.943
O 0.588 0.456 0.426
O 0.569 0.657 0.122
O 0.580 0.450 0.704
O 0.082 0.299 0.718
O 0.066 0.637 0.109
O 0.116 0.566 0.550
O 0.166 0.821 0.132
O 0.957 0.702 0.405
O 0.947 0.138 0.963
O 0.890 0.724 0.580
O 0.988 0.001 0.772
O 0.413 0.873 0.483
O 0.321 0.658 0.748
O 0.451 0.497 0.986
O 0.117 0.969 0.549
O 0.690 0.875 0.053
O 0.181 0.984 0.360
O 0.233 0.325 0.126
O 0.462 0.958 0.718
O 0.809 0.742 0.830
O 0.953 0.070 0.156
O 0.934 0.284 0.350
O 0.654 0.173 0.085
O 0.715 0.363 0.213
O 0.262 0.807 0.952
O 0.641 0.157 0.353
In has 5 or 6 O at 2.04–2.47 Å; Ag has 3 or 6 O at 2.25–2.75 Å; N has 3 O at 1.22–1.30 Å.

The relaxation of S9 on the coarser k-mesh, printed by the script:
step   energy/eV  volume/Å³  force/(eV/Å)  pressure/GPa  cycles
   1  -539.17518    691.772         0.379         0.724      10
   2  -539.16694    679.368        0.3964         1.399      12
   3  -539.23949    686.062        0.1423         0.232      13
   4  -539.24463    682.989        0.2848        -0.367      14
   5  -539.26251    682.009        0.1954        -0.198      13
   6  -539.25886    683.324        0.4846         0.009      14
   7  -539.26213    683.175        0.5464        -0.093      14
   8  -539.28416    682.638        0.1788        -0.063      14
   9  -539.28189    681.032        0.3567        -0.207      15
  10    -539.287    681.239        0.4785        -0.193      15
  11  -539.29196    679.291        0.3045        -0.115      13
  12  -539.29723    680.304        0.1884        -0.122      12
  13  -539.28765    680.051        0.5491        -0.303      12
  14  -539.29207    678.357        0.2691        -0.008      12
  15  -539.30374     679.01         0.436         -0.24      14
  16  -539.30064    678.336        0.3254        -0.142      14
  17  -539.30597    677.881        0.2527        -0.096      14
  18  -539.30884    677.345        0.2061        -0.056      14
  19  -539.30694    676.775        0.4739        -0.259      12
  20  -539.30853    677.192        0.2965        -0.143      12
  21  -539.31028    676.354        0.1932        -0.077      14
  22  -539.31244    675.536        0.1098        -0.108      12
  23  -539.31518    675.891         0.228        -0.187      12
  24  -539.31495    675.659        0.2391        -0.105      12
  25  -539.31727    675.342        0.0944         -0.07      12
  26  -539.31631    674.192         0.329        -0.198      12
  27  -539.31794    674.369        0.1402         -0.06      12
  28  -539.31917    673.921        0.1928        -0.236      12
  29  -539.32026    674.204         0.128        -0.135      13
  30  -539.32027    673.062        0.1086        -0.051      11
  31  -539.32171    672.945         0.084        -0.126      13
  32   -539.3151    670.792        0.3905        -0.336      14
  33  -539.32301    672.251        0.0652        -0.094      14
  34  -539.31776    670.075        0.2633        -0.317      15
  35  -539.32323    669.187        0.1818        -0.237      12
  36  -539.30743    666.678        0.2825         0.151      14
  37  -539.32139    669.488        0.2126         0.034      12
  38  -539.32291    669.558        0.1352        -0.089      14
  39  -539.32385     669.86        0.1049        -0.168      12
  40  -539.32343    669.149        0.1381        -0.117      14
  41  -539.32462    669.869        0.0638        -0.108      12

VASP's OSZICAR for S9, on the final 4×3×2 k-mesh:
       N       E                     dE             d eps       ncg     rms          rms(c)
DAV:   1    -0.539400785944E+03   -0.53940E+03   -0.10006E+01 13650   0.240E+01    0.454E+00
DAV:   2    -0.539328842467E+03    0.71943E-01   -0.97150E-01 14980   0.936E+00    0.339E+00
DAV:   3    -0.539342829350E+03   -0.13987E-01   -0.25479E-01 14850   0.396E+00    0.232E+00
DAV:   4    -0.539348888002E+03   -0.60587E-02   -0.69501E-02 14690   0.259E+00    0.429E-01
DAV:   5    -0.539346171490E+03    0.27165E-02   -0.16842E-02 14140   0.138E+00    0.192E-01
DAV:   6    -0.539346635047E+03   -0.46356E-03   -0.43527E-03 15120   0.514E-01    0.198E-01
DAV:   7    -0.539346685932E+03   -0.50886E-04   -0.82316E-04 14070   0.235E-01    0.118E-01
DAV:   8    -0.539346659475E+03    0.26458E-04   -0.21231E-04 10440   0.157E-01    0.277E-02
DAV:   9    -0.539346671896E+03   -0.12422E-04   -0.67008E-05  7990   0.968E-02
   1 F= -.53934667E+03 E0= -.53934667E+03  d E =-.523682E-15

S11, as DFT relaxed it:
P1; a 5.833, b 10.589, c 12.314, α 64.7, β 79.4, γ 89.5
In 0.658 0.614 0.782
In 0.745 0.296 0.820
In 0.289 0.148 0.727
In 0.668 0.931 0.845
In 0.171 0.852 0.726
In 0.227 0.484 0.739
Ag 0.696 0.913 0.364
Ag 0.927 0.543 0.338
Ag 0.324 0.046 0.050
Ag 0.327 0.441 0.234
Ag 0.826 0.109 0.557
Ag 0.944 0.547 0.988
N 0.440 0.349 0.484
N 0.663 0.757 0.124
N 0.184 0.750 0.068
N 0.979 0.663 0.524
N 0.201 0.954 0.433
N 0.359 0.365 0.030
N 0.823 0.100 0.094
N 0.776 0.282 0.299
O 0.898 0.461 0.854
O 0.564 0.314 0.566
O 0.534 0.123 0.846
O 0.675 0.743 0.227
O 0.253 0.279 0.506
O 0.362 0.316 0.953
O 0.508 0.453 0.384
O 0.601 0.659 0.103
O 0.585 0.470 0.709
O 0.093 0.307 0.732
O 0.085 0.628 0.108
O 0.138 0.581 0.542
O 0.202 0.799 0.141
O 0.878 0.687 0.437
O 0.913 0.151 0.980
O 0.921 0.723 0.594
O 0.997 0.026 0.735
O 0.304 0.943 0.519
O 0.324 0.669 0.753
O 0.457 0.486 0.996
O 0.007 0.005 0.427
O 0.719 0.880 0.034
O 0.298 0.916 0.355
O 0.259 0.297 0.138
O 0.468 0.980 0.709
O 0.821 0.758 0.821
O 0.950 0.033 0.168
O 0.934 0.311 0.347
O 0.618 0.115 0.131
O 0.757 0.361 0.193
O 0.262 0.818 0.954
O 0.640 0.176 0.364
In has 5 or 6 O at 2.04–2.52 Å; Ag has 4 to 7 O at 2.25–2.81 Å; N has 3 O at 1.23–1.30 Å.

The relaxation of S11 on the coarser k-mesh, printed by the script:
step   energy/eV  volume/Å³  force/(eV/Å)  pressure/GPa  cycles
   1  -539.31081    681.156        0.3905         0.729      10
   2  -539.29703     668.85        0.3881         1.404      12
   3    -539.361    674.393         0.173         0.054      13
   4  -539.35205    672.748        0.1987        -0.295      13
   5  -539.36906    675.939        0.1295          -0.2      14
   6  -539.36235    675.709        0.2765        -0.178      14
   7  -539.37622     673.84         0.139         0.106      14
   8  -539.37975    674.287        0.1946        -0.108      14
   9  -539.38425    675.007        0.0855        -0.188      12
  10  -539.38271    673.983         0.088        -0.008      13
  11  -539.38673    673.981        0.0745        -0.036      12
  12  -539.38562    673.772        0.0825        -0.079      12
  13  -539.38868    673.941        0.0606        -0.112      13
  14    -539.388    673.501        0.0539        -0.035      12
  15  -539.38901    673.908        0.0254        -0.068      14

VASP's OSZICAR for S11, on the final 4×3×2 k-mesh:
       N       E                     dE             d eps       ncg     rms          rms(c)
DAV:   1    -0.539436821576E+03   -0.53944E+03   -0.10153E+01 13580   0.239E+01    0.450E+00
DAV:   2    -0.539375813657E+03    0.61008E-01   -0.10352E+00 14980   0.946E+00    0.360E+00
DAV:   3    -0.539390413739E+03   -0.14600E-01   -0.24770E-01 14980   0.382E+00    0.255E+00
DAV:   4    -0.539397365206E+03   -0.69515E-02   -0.60689E-02 14580   0.264E+00    0.461E-01
DAV:   5    -0.539394225228E+03    0.31400E-02   -0.17999E-02 14340   0.142E+00    0.221E-01
DAV:   6    -0.539394761642E+03   -0.53641E-03   -0.51055E-03 15120   0.512E-01    0.169E-01
DAV:   7    -0.539394793526E+03   -0.31884E-04   -0.82931E-04 14300   0.247E-01    0.922E-02
DAV:   8    -0.539394779702E+03    0.13824E-04   -0.21480E-04 10250   0.153E-01    0.400E-02
DAV:   9    -0.539394792079E+03   -0.12376E-04   -0.71057E-05  8060   0.106E-01
   1 F= -.53939479E+03 E0= -.53939479E+03  d E =-.249136E-33

S12, as DFT relaxed it:
P1; a 5.876, b 10.584, c 12.339, α 115.2, β 97.9, γ 91.8
In 0.683 0.606 0.232
In 0.768 0.878 0.183
In 0.305 0.115 0.265
In 0.693 0.213 0.150
In 0.181 0.405 0.252
In 0.245 0.770 0.257
Ag 0.706 0.754 0.649
Ag 0.854 0.126 0.615
Ag 0.321 0.887 0.953
Ag 0.248 0.317 0.782
Ag 0.736 0.418 0.458
Ag 0.906 0.458 0.987
N 0.371 0.177 0.525
N 0.684 0.116 0.870
N 0.215 0.199 0.965
N 0.996 0.822 0.483
N 0.235 0.580 0.530
N 0.366 0.601 0.981
N 0.825 0.804 0.900
N 0.738 0.438 0.709
O 0.915 0.680 0.150
O 0.510 0.148 0.449
O 0.563 0.023 0.158
O 0.672 0.027 0.764
O 0.172 0.199 0.499
O 0.390 0.730 0.056
O 0.449 0.182 0.628
O 0.628 0.237 0.895
O 0.602 0.822 0.299
O 0.112 0.951 0.262
O 0.179 0.322 0.035
O 0.158 0.874 0.454
O 0.147 0.148 0.855
O 0.908 0.898 0.573
O 0.914 0.849 0.010
O 0.922 0.694 0.424
O 0.028 0.207 0.219
O 0.416 0.616 0.503
O 0.342 0.578 0.250
O 0.473 0.516 0.009
O 0.116 0.466 0.447
O 0.758 0.083 0.957
O 0.169 0.644 0.626
O 0.232 0.561 0.883
O 0.483 0.307 0.286
O 0.827 0.419 0.184
O 0.957 0.802 0.827
O 0.902 0.368 0.665
O 0.618 0.762 0.862
O 0.699 0.461 0.812
O 0.327 0.131 0.013
O 0.611 0.481 0.644
In has 5 or 6 O at 2.03–2.43 Å; Ag has 3 to 6 O at 2.24–2.79 Å; N has 3 O at 1.22–1.29 Å.

The relaxation of S12 on the coarser k-mesh, printed by the script:
step   energy/eV  volume/Å³  force/(eV/Å)  pressure/GPa  cycles
   1  -539.18467    695.614        0.3975         0.677      10
   2  -539.17839    682.316        0.3793         1.448      12
   3  -539.24645    689.869        0.1777         0.181      13
   4  -539.26974    686.198        0.1497        -0.128      13
   5  -539.27421     686.37        0.2625         -0.28      14
   6  -539.28884    687.574        0.1241        -0.062      14
   7  -539.29355    686.241        0.1852         0.012      12
   8  -539.29406    686.566        0.1734        -0.207      14
   9  -539.29748    685.574        0.0863         -0.14      12
  10   -539.2984    686.523        0.0806        -0.071      12
  11  -539.30121    685.794        0.1526        -0.058      12
  12  -539.30319    686.123        0.0757        -0.125      12
  13  -539.30259    685.439        0.1969         -0.19      12
  14  -539.30507    685.343        0.0565        -0.043      12
  15  -539.30539    684.919        0.1871        -0.107      12
  16  -539.30565    684.566        0.0882        -0.149      12
  17  -539.30301     683.66        0.1131        -0.111      14
  18  -539.30589    684.148        0.0773        -0.038      13
  19  -539.30667    684.294        0.0366        -0.089      13

VASP's OSZICAR for S12, on the final 4×3×2 k-mesh:
       N       E                     dE             d eps       ncg     rms          rms(c)
DAV:   1    -0.539367499782E+03   -0.53937E+03   -0.10122E+01 13470   0.241E+01    0.457E+00
DAV:   2    -0.539304908511E+03    0.62591E-01   -0.10310E+00 14980   0.926E+00    0.351E+00
DAV:   3    -0.539321030179E+03   -0.16122E-01   -0.26135E-01 14930   0.395E+00    0.238E+00
DAV:   4    -0.539327252001E+03   -0.62218E-02   -0.64934E-02 14570   0.259E+00    0.422E-01
DAV:   5    -0.539324526872E+03    0.27251E-02   -0.16482E-02 14090   0.139E+00    0.203E-01
DAV:   6    -0.539325031108E+03   -0.50424E-03   -0.47173E-03 15120   0.494E-01    0.174E-01
DAV:   7    -0.539325081398E+03   -0.50290E-04   -0.86160E-04 14390   0.249E-01    0.104E-01
DAV:   8    -0.539325062474E+03    0.18924E-04   -0.21163E-04 10140   0.144E-01    0.366E-02
DAV:   9    -0.539325077054E+03   -0.14580E-04   -0.71147E-05  8120   0.997E-02
   1 F= -.53932508E+03 E0= -.53932508E+03  d E =-.293961E-19

S16, as DFT relaxed it:
P1; a 3.383, b 9.276, c 10.788, α 82.9, β 81.0, γ 80.1
In 0.003 0.743 0.446
In 0.675 0.452 0.390
In 0.371 0.102 0.364
Ag 0.430 0.556 0.727
Ag 0.338 0.623 0.108
Ag 0.101 0.091 0.914
N 0.677 0.843 0.769
N 0.023 0.399 0.964
N 0.689 0.909 0.149
N 0.092 0.245 0.614
O 0.870 0.304 0.038
O 0.818 0.245 0.338
O 0.875 0.255 0.715
O 0.918 0.960 0.401
O 0.679 0.974 0.788
O 0.274 0.127 0.578
O 0.922 0.535 0.978
O 0.284 0.363 0.872
O 0.546 0.043 0.159
O 0.934 0.876 0.054
O 0.158 0.566 0.317
O 0.466 0.764 0.843
O 0.134 0.367 0.541
O 0.522 0.630 0.514
O 0.585 0.811 0.231
O 0.899 0.792 0.674
In has 4 or 6 O at 2.00–2.42 Å; Ag has 4 to 6 O at 2.26–2.67 Å; N has 3 O at 1.22–1.31 Å.

The relaxation of S16 on the coarser k-mesh, printed by the script:
step   energy/eV  volume/Å³  force/(eV/Å)  pressure/GPa  cycles
   1  -269.65702    331.974        0.2853         0.709      10
   2  -269.65386    325.358        0.2856         1.353      12
   3  -269.68453     328.89         0.108         0.194      13
   4  -269.68185    327.009        0.1441         -0.16      13
   5  -269.68953    328.276        0.0389        -0.166      13
   6  -269.68318    327.493        0.1276        -0.269      12
   7  -269.69126    327.744        0.0377        -0.031      13

VASP's OSZICAR for S16, on the final 7×3×2 k-mesh:
       N       E                     dE             d eps       ncg     rms          rms(c)
DAV:   1    -0.269725686065E+03   -0.26973E+03   -0.49350E+00 10848   0.230E+01    0.306E+00
DAV:   2    -0.269693012561E+03    0.32674E-01   -0.53490E-01 11880   0.911E+00    0.262E+00
DAV:   3    -0.269699263494E+03   -0.62509E-02   -0.11557E-01 11968   0.340E+00    0.209E+00
DAV:   4    -0.269705295635E+03   -0.60321E-02   -0.39336E-02 11880   0.362E+00    0.568E-01
DAV:   5    -0.269699408625E+03    0.58870E-02   -0.15808E-02 11840   0.199E+00    0.371E-01
DAV:   6    -0.269699948088E+03   -0.53946E-03   -0.49825E-03 12008   0.719E-01    0.852E-02
DAV:   7    -0.269699939280E+03    0.88084E-05   -0.50021E-04 11296   0.300E-01    0.502E-02
DAV:   8    -0.269699914465E+03    0.24814E-04   -0.96251E-05  8648   0.168E-01    0.111E-02
DAV:   9    -0.269699915504E+03   -0.10390E-05   -0.62381E-05  7632   0.883E-02
   1 F= -.26969992E+03 E0= -.26969992E+03  d E =-.458133E-14

S18, as DFT relaxed it:
P1; a 6.037, b 10.317, c 11.460, α 70.4, β 77.0, γ 88.9
In 0.681 0.629 0.764
In 0.734 0.297 0.858
In 0.291 0.158 0.752
In 0.704 0.964 0.817
In 0.195 0.864 0.721
In 0.199 0.479 0.814
Ag 0.759 0.797 0.298
Ag 0.929 0.308 0.592
Ag 0.317 0.014 0.095
Ag 0.238 0.516 0.264
Ag 0.747 0.000 0.522
Ag 0.715 0.441 0.104
N 0.510 0.408 0.495
N 0.588 0.741 0.078
N 0.111 0.767 0.031
N 0.951 0.667 0.515
N 0.283 0.931 0.401
N 0.264 0.317 0.085
N 0.843 0.103 0.075
N 0.867 0.283 0.335
O 0.849 0.479 0.890
O 0.543 0.291 0.576
O 0.528 0.128 0.868
O 0.564 0.681 0.195
O 0.320 0.425 0.469
O 0.188 0.293 0.997
O 0.669 0.495 0.445
O 0.541 0.682 0.009
O 0.543 0.443 0.757
O 0.083 0.321 0.755
O 0.197 0.866 0.929
O 0.033 0.607 0.609
O 0.017 0.665 0.026
O 0.052 0.681 0.405
O 0.937 0.088 0.972
O 0.756 0.716 0.536
O 0.027 0.056 0.719
O 0.352 0.904 0.504
O 0.340 0.677 0.771
O 0.347 0.438 0.059
O 0.085 0.959 0.397
O 0.662 0.868 0.031
O 0.424 0.929 0.303
O 0.259 0.225 0.185
O 0.479 0.998 0.696
O 0.850 0.803 0.756
O 0.896 0.039 0.176
O 0.986 0.237 0.414
O 0.689 0.191 0.073
O 0.922 0.404 0.251
O 0.129 0.776 0.136
O 0.700 0.217 0.334
In has 5 or 6 O at 2.05–2.40 Å; Ag has 4 to 9 O at 2.25–2.91 Å; N has 3 O at 1.22–1.30 Å.

The relaxation of S18 on the coarser k-mesh, printed by the script:
step   energy/eV  volume/Å³  force/(eV/Å)  pressure/GPa  cycles
   1  -539.30667    662.599        0.3594          0.71      10
   2  -539.29394    649.426        0.3456         1.622      13
   3   -539.3473    656.995        0.6503        -0.033      13
   4  -539.35877    654.653        0.3024        -0.387      14
   5  -539.36049    656.549        0.1415        -0.257      14
   6  -539.37142    657.006        0.1671         0.147      14
   7   -539.3824     655.18        0.2363        -0.069      13
   8  -539.37775    654.464        0.1985        -0.232      13
   9  -539.39093     655.27        0.0776        -0.147      14
  10  -539.39173    655.117        0.1699        -0.018      12
  11  -539.39674    654.486        0.1293        -0.109      12
  12  -539.39691    654.045        0.0638        -0.177      12
  13  -539.39835    653.742        0.0534         -0.07      12
  14  -539.39782    653.763        0.0998        -0.042      12
  15  -539.39933    653.873        0.0224        -0.084      13

VASP's OSZICAR for S18, on the final 4×3×2 k-mesh:
       N       E                     dE             d eps       ncg     rms          rms(c)
DAV:   1    -0.539461921353E+03   -0.53946E+03   -0.98370E+00 13600   0.234E+01    0.457E+00
DAV:   2    -0.539397186052E+03    0.64735E-01   -0.92610E-01 14990   0.880E+00    0.337E+00
DAV:   3    -0.539411333264E+03   -0.14147E-01   -0.24871E-01 14930   0.389E+00    0.220E+00
DAV:   4    -0.539415870959E+03   -0.45377E-02   -0.59675E-02 14700   0.232E+00    0.358E-01
DAV:   5    -0.539414912216E+03    0.95874E-03   -0.13038E-02 14400   0.111E+00    0.153E-01
DAV:   6    -0.539415232800E+03   -0.32058E-03   -0.31045E-03 15120   0.483E-01    0.174E-01
DAV:   7    -0.539415290102E+03   -0.57302E-04   -0.77941E-04 13430   0.211E-01    0.453E-02
DAV:   8    -0.539415297079E+03   -0.69761E-05   -0.18987E-04 10490   0.129E-01    0.139E-02
DAV:   9    -0.539415300074E+03   -0.29951E-05   -0.42231E-05  7250   0.766E-02
   1 F= -.53941530E+03 E0= -.53941530E+03  d E =-.469616E-60

S24, as DFT relaxed it:
P1; a 3.374, b 8.907, c 11.378, α 95.0, β 97.1, γ 100.9
In 0.809 0.175 0.504
In 0.508 0.481 0.605
In 0.226 0.856 0.643
Ag 0.228 0.357 0.264
Ag 0.960 0.201 0.804
Ag 0.677 0.711 0.092
N 0.516 0.017 0.244
N 0.914 0.414 0.013
N 0.478 0.902 0.912
N 0.916 0.664 0.400
O 0.739 0.462 0.927
O 0.658 0.711 0.657
O 0.673 0.639 0.307
O 0.795 0.009 0.617
O 0.318 0.898 0.184
O 0.116 0.795 0.439
O 0.039 0.292 0.007
O 0.973 0.495 0.116
O 0.290 0.768 0.909
O 0.749 0.966 0.992
O 0.973 0.366 0.656
O 0.547 0.145 0.206
O 0.967 0.549 0.458
O 0.347 0.290 0.456
O 0.380 0.980 0.824
O 0.702 0.004 0.347
In has 4 to 6 O at 2.03–2.31 Å; Ag has 5 or 7 O at 2.33–2.82 Å; N has 3 O at 1.22–1.31 Å.

The relaxation of S24 on the coarser k-mesh, printed by the script:
step   energy/eV  volume/Å³  force/(eV/Å)  pressure/GPa  cycles
   1  -269.62941    332.688        0.4185         0.711      10
   2  -269.61277    326.065        0.3546         1.728      12
   3  -269.64997    331.228         0.098        -0.041      12
   4  -269.63423    330.472         0.234        -0.493      14
   5  -269.65312    331.145        0.0736        -0.029      13
   6  -269.64005    331.399        0.3118        -0.185      13
   7  -269.65506     331.19         0.097        -0.014      14
   8  -269.65486    331.107        0.0629        -0.075      12
   9   -269.6569    331.086        0.0355          -0.1      13

VASP's OSZICAR for S24, on the final 7×3×2 k-mesh:
       N       E                     dE             d eps       ncg     rms          rms(c)
DAV:   1    -0.269700600492E+03   -0.26970E+03   -0.50074E+00 10880   0.230E+01    0.311E+00
DAV:   2    -0.269664730382E+03    0.35870E-01   -0.54121E-01 11872   0.939E+00    0.268E+00
DAV:   3    -0.269671161907E+03   -0.64315E-02   -0.11640E-01 11936   0.343E+00    0.218E+00
DAV:   4    -0.269677281721E+03   -0.61198E-02   -0.38815E-02 11792   0.373E+00    0.626E-01
DAV:   5    -0.269671494733E+03    0.57870E-02   -0.17242E-02 11840   0.216E+00    0.349E-01
DAV:   6    -0.269672044260E+03   -0.54953E-03   -0.48645E-03 11880   0.697E-01    0.918E-02
DAV:   7    -0.269672023132E+03    0.21128E-04   -0.50447E-04 11104   0.321E-01    0.408E-02
DAV:   8    -0.269672010722E+03    0.12410E-04   -0.10822E-04  9096   0.147E-01    0.920E-03
DAV:   9    -0.269672011253E+03   -0.53108E-06   -0.47127E-05  7248   0.907E-02
   1 F= -.26967201E+03 E0= -.26967201E+03  d E =-.120285E-26

S29, as DFT relaxed it:
P1; a 3.358, b 9.096, c 11.153, α 84.8, β 82.3, γ 80.1
In 0.287 0.750 0.472
In 0.960 0.457 0.399
In 0.663 0.099 0.352
Ag 0.761 0.511 0.727
Ag 0.534 0.617 0.133
Ag 0.185 0.102 0.903
N 0.029 0.833 0.750
N 0.464 0.391 0.975
N 0.975 0.918 0.133
N 0.369 0.238 0.604
O 0.298 0.351 0.074
O 0.099 0.248 0.341
O 0.124 0.241 0.697
O 0.218 0.954 0.385
O 0.828 0.926 0.820
O 0.562 0.121 0.565
O 0.612 0.511 0.957
O 0.498 0.313 0.883
O 0.826 0.054 0.152
O 0.218 0.891 0.040
O 0.435 0.577 0.335
O 0.117 0.699 0.787
O 0.422 0.365 0.547
O 0.816 0.630 0.530
O 0.880 0.815 0.207
O 0.145 0.878 0.643
In has 5 or 6 O at 2.01–2.41 Å; Ag has 4 or 6 O at 2.23–2.76 Å; N has 3 O at 1.22–1.30 Å.

The relaxation of S29 on the coarser k-mesh, printed by the script:
step   energy/eV  volume/Å³  force/(eV/Å)  pressure/GPa  cycles
   1   -269.6287    334.796        0.3994         0.681      10
   2  -269.62351    328.132        0.3531          1.43      12
   3   -269.6547    331.298        0.0704          0.04      12
   4  -269.64558    331.509         0.233        -0.435      14
   5  -269.65929    331.832        0.0722        -0.061      14
   6  -269.65886    332.059         0.051        -0.137      13
   7  -269.65976     331.73        0.0312        -0.133      12

VASP's OSZICAR for S29, on the final 7×3×2 k-mesh:
       N       E                     dE             d eps       ncg     rms          rms(c)
DAV:   1    -0.269696651251E+03   -0.26970E+03   -0.49691E+00 10816   0.228E+01    0.302E+00
DAV:   2    -0.269664148815E+03    0.32502E-01   -0.53587E-01 11880   0.927E+00    0.266E+00
DAV:   3    -0.269670357047E+03   -0.62082E-02   -0.11461E-01 11992   0.340E+00    0.218E+00
DAV:   4    -0.269676214119E+03   -0.58571E-02   -0.38027E-02 11648   0.371E+00    0.578E-01
DAV:   5    -0.269670254990E+03    0.59591E-02   -0.16246E-02 11720   0.205E+00    0.405E-01
DAV:   6    -0.269670796150E+03   -0.54116E-03   -0.51947E-03 11944   0.747E-01    0.792E-02
DAV:   7    -0.269670781813E+03    0.14337E-04   -0.52986E-04 11000   0.334E-01    0.447E-02
DAV:   8    -0.269670764438E+03    0.17375E-04   -0.11953E-04  9432   0.198E-01    0.103E-02
DAV:   9    -0.269670764751E+03   -0.31274E-06   -0.57800E-05  7328   0.792E-02
   1 F= -.26967076E+03 E0= -.26967076E+03  d E =-.575987E-14

S31, as DFT relaxed it:
P1; a 3.372, b 9.260, c 10.856, α 82.3, β 82.9, γ 79.9
In 0.039 0.259 0.553
In 0.380 0.550 0.608
In 0.732 0.899 0.638
Ag 0.550 0.451 0.275
Ag 0.893 0.382 0.891
Ag 0.921 0.914 0.087
N 0.104 0.164 0.235
N 0.214 0.607 0.036
N 0.415 0.087 0.849
N 0.804 0.762 0.387
O 0.024 0.700 0.963
O 0.291 0.755 0.663
O 0.684 0.756 0.287
O 0.174 0.042 0.600
O 0.262 0.035 0.216
O 0.842 0.880 0.424
O 0.286 0.471 0.020
O 0.339 0.646 0.129
O 0.569 0.954 0.839
O 0.170 0.116 0.942
O 0.907 0.435 0.681
O 0.875 0.243 0.162
O 0.895 0.639 0.458
O 0.512 0.374 0.487
O 0.507 0.189 0.770
O 0.185 0.216 0.329
In has 4 or 6 O at 1.99–2.42 Å; Ag has 4 or 6 O at 2.26–2.65 Å; N has 3 O at 1.22–1.31 Å.

The relaxation of S31 on the coarser k-mesh, printed by the script:
step   energy/eV  volume/Å³  force/(eV/Å)  pressure/GPa  cycles
   1  -269.57762    333.178        0.2856         0.693      10
   2  -269.56933    326.547        0.2832         1.362      12
   3  -269.59902    329.302        0.1535         0.241      14
   4  -269.58418    328.079        0.2804        -0.355      13
   5  -269.60735    329.328        0.0987        -0.103      13
   6  -269.60712    329.401        0.1038        -0.094      12
   7   -269.6102    328.951        0.0648          0.07      13
   8  -269.60939    328.565        0.0942         0.017      12
   9   -269.6117    329.069         0.038        -0.125      12

VASP's OSZICAR for S31, on the final 7×3×2 k-mesh:
       N       E                     dE             d eps       ncg     rms          rms(c)
DAV:   1    -0.269646062009E+03   -0.26965E+03   -0.49198E+00 10784   0.230E+01    0.304E+00
DAV:   2    -0.269615763683E+03    0.30298E-01   -0.53585E-01 11888   0.904E+00    0.264E+00
DAV:   3    -0.269621736984E+03   -0.59733E-02   -0.11421E-01 12024   0.338E+00    0.214E+00
DAV:   4    -0.269627754375E+03   -0.60174E-02   -0.39023E-02 11872   0.370E+00    0.589E-01
DAV:   5    -0.269621706231E+03    0.60481E-02   -0.15870E-02 11776   0.201E+00    0.396E-01
DAV:   6    -0.269622246100E+03   -0.53987E-03   -0.52580E-03 11944   0.751E-01    0.879E-02
DAV:   7    -0.269622235669E+03    0.10431E-04   -0.52933E-04 11520   0.300E-01    0.557E-02
DAV:   8    -0.269622202038E+03    0.33632E-04   -0.98959E-05  8984   0.191E-01    0.133E-02
DAV:   9    -0.269622202930E+03   -0.89200E-06   -0.70337E-05  7616   0.878E-02
   1 F= -.26962220E+03 E0= -.26962220E+03  d E =-.760286E-15

S65, as DFT relaxed it:
P1; a 5.742, b 5.868, c 20.463, α 96.4, β 90.0, γ 90.0
In 0.041 0.633 0.211
In 0.541 0.366 0.790
In 0.046 0.153 0.269
In 0.546 0.846 0.733
In 0.544 0.650 0.278
In 0.044 0.349 0.723
Ag 0.042 0.720 0.531
Ag 0.542 0.279 0.470
Ag 0.417 0.818 0.060
Ag 0.916 0.181 0.941
Ag 0.542 0.110 0.186
Ag 0.043 0.889 0.816
N 0.547 0.676 0.587
N 0.947 0.182 0.589
N 0.047 0.323 0.415
N 0.447 0.817 0.412
N 0.887 0.587 0.076
N 0.972 0.080 0.091
N 0.472 0.918 0.911
N 0.387 0.411 0.925
O 0.652 0.818 0.628
O 0.110 0.069 0.610
O 0.860 0.411 0.401
O 0.387 0.630 0.378
O 0.723 0.654 0.115
O 0.769 0.155 0.090
O 0.269 0.843 0.911
O 0.585 0.450 0.898
O 0.300 0.595 0.754
O 0.800 0.404 0.248
O 0.805 0.882 0.253
O 0.789 0.599 0.760
O 0.151 0.180 0.373
O 0.610 0.929 0.391
O 0.085 0.548 0.104
O 0.074 0.048 0.143
O 0.222 0.345 0.887
O 0.575 0.951 0.859
O 0.887 0.369 0.623
O 0.359 0.590 0.601
O 0.343 0.884 0.464
O 0.141 0.370 0.470
O 0.640 0.629 0.532
O 0.844 0.116 0.538
O 0.579 0.966 0.965
O 0.366 0.435 0.985
O 0.080 0.032 0.037
O 0.867 0.563 0.017
O 0.289 0.400 0.242
O 0.294 0.880 0.246
O 0.794 0.119 0.755
O 0.305 0.117 0.748
In has 5 O at 2.10–2.25 Å; Ag has 5 or 6 O at 2.34–2.84 Å; N has 3 O at 1.21–1.30 Å.

The relaxation of S65 on the coarser k-mesh, printed by the script:
step   energy/eV  volume/Å³  force/(eV/Å)  pressure/GPa  cycles
   1  -538.49428    698.956        0.3802         0.676      10
   2  -538.50225    685.178        0.3752         1.197      12
   3  -538.60639    684.495        0.1821         0.676      13
   4  -538.59946    688.035        0.1349        -0.319      14
   5   -538.6171    691.112        0.1992        -0.675      14
   6  -538.60951    687.097        0.1988        -0.316      13
   7  -538.62503    684.253        0.1321         0.297      15
   8  -538.60762    685.071         0.307         0.225      14
   9  -538.62814    687.518        0.1924        -0.282      14
  10  -538.62742    687.106        0.1964        -0.286      13
  11  -538.61995    686.942        0.3325         -0.16      13
  12  -538.63534    686.773        0.1978        -0.098      13
  13  -538.63378    686.754        0.1539        -0.224      12
  14   -538.6398    684.828        0.1333         0.061      12
  15  -538.63123     685.17         0.175         0.018      14
  16  -538.64083     686.79        0.1185        -0.116      14
  17  -538.64041    685.497        0.1645        -0.029      12
  18   -538.6439     685.28        0.0934        -0.002      13
  19  -538.64544     685.08        0.0798        -0.027      12
  20  -538.64722    685.257        0.1314        -0.035      11
  21   -538.6474    684.975        0.0876        -0.026      12
  22  -538.64832    685.193        0.0325        -0.011      13

VASP's OSZICAR for S65, on the final 4×4×1 k-mesh:
       N       E                     dE             d eps       ncg     rms          rms(c)
DAV:   1    -0.538868555427E+03   -0.53887E+03   -0.96116E+00  9610   0.233E+01    0.460E+00
DAV:   2    -0.538815817876E+03    0.52738E-01   -0.95684E-01 10680   0.862E+00    0.322E+00
DAV:   3    -0.538832896469E+03   -0.17079E-01   -0.25767E-01 10790   0.373E+00    0.183E+00
DAV:   4    -0.538835547863E+03   -0.26514E-02   -0.69403E-02 10180   0.290E+00    0.425E-01
DAV:   5    -0.538834119040E+03    0.14288E-02   -0.15245E-02 10140   0.149E+00    0.164E-01
DAV:   6    -0.538834486269E+03   -0.36723E-03   -0.35334E-03 10760   0.518E-01    0.184E-01
DAV:   7    -0.538834529581E+03   -0.43313E-04   -0.80197E-04  9790   0.237E-01    0.547E-02
DAV:   8    -0.538834526007E+03    0.35743E-05   -0.20052E-04  7230   0.142E-01    0.303E-02
DAV:   9    -0.538834528038E+03   -0.20306E-05   -0.74171E-05  5910   0.818E-02
   1 F= -.53883453E+03 E0= -.53883453E+03  d E =-.213629E-21

S69, as DFT relaxed it:
P21; a 5.870, b 5.730, c 20.548, α 90.0, β 93.7, γ 90.0
In 2a 0.411 0.356 0.791
In 2a 0.900 0.366 0.733
In 2a 0.402 0.860 0.727
Ag 2a 0.218 0.500 0.458
Ag 2a 0.805 0.230 0.059
Ag 2a 0.074 0.361 0.183
N 2a 0.101 0.983 0.411
N 2a 0.579 0.192 0.407
N 2a 0.426 0.201 0.924
N 2a 0.934 0.285 0.912
O 2a 0.092 0.179 0.385
O 2a 0.561 0.391 0.378
O 2a 0.910 0.449 0.530
O 2a 0.360 0.518 0.622
O 2a 0.368 0.037 0.885
O 2a 0.860 0.081 0.912
O 2a 0.529 0.900 0.102
O 2a 0.831 0.626 0.254
O 2a 0.649 0.116 0.758
O 2a 0.833 0.114 0.239
O 2a 0.873 0.303 0.625
O 2a 0.978 0.386 0.860
O 2a 0.474 0.688 0.535
O 2a 0.031 0.895 0.036
O 2a 0.565 0.679 0.017
O 2a 0.646 0.604 0.757
In has 5 O at 2.09–2.24 Å; Ag has 5 to 7 O at 2.35–2.83 Å; N has 3 O at 1.21–1.30 Å.

The relaxation of S69 on the coarser k-mesh, printed by the script:
step   energy/eV  volume/Å³  force/(eV/Å)  pressure/GPa  cycles
   1  -538.39529     703.49        0.3557         0.682       9
   2   -538.4233     689.78        0.3278          1.29      12
   3  -538.51183    688.244        0.1954         0.642      13
   4  -538.46209    692.576        0.2014        -0.579      13
   5  -538.50539    693.746        0.2617        -0.573      16
   6  -538.53437    691.585        0.1933        -0.311      14
   7  -538.50155    690.906        0.2989        -0.375      13
   8   -538.5367    689.704        0.1178         0.162      14
   9  -538.53943    690.354        0.1283         -0.06      14
  10   -538.5464    690.315        0.0681        -0.108      11
  11  -538.54558    689.632        0.0797         -0.13      12
  12  -538.54794    689.497        0.0692         -0.07      12
  13    -538.549    689.747        0.0368        -0.022      12

VASP's OSZICAR for S69, on the final 4×4×1 k-mesh:
       N       E                     dE             d eps       ncg     rms          rms(c)
DAV:   1    -0.538763877959E+03   -0.53876E+03   -0.10186E+01  8625   0.243E+01    0.434E+00
DAV:   2    -0.538717451113E+03    0.46427E-01   -0.10233E+00  9585   0.987E+00    0.348E+00
DAV:   3    -0.538729509490E+03   -0.12058E-01   -0.20503E-01  9720   0.440E+00    0.233E+00
DAV:   4    -0.538735413703E+03   -0.59042E-02   -0.49553E-02  9570   0.246E+00    0.422E-01
DAV:   5    -0.538733389097E+03    0.20246E-02   -0.14045E-02  9465   0.110E+00    0.306E-01
DAV:   6    -0.538733847958E+03   -0.45886E-03   -0.39832E-03  9675   0.710E-01    0.242E-01
DAV:   7    -0.538733714021E+03    0.13394E-03   -0.69965E-04  9705   0.438E-01    0.762E-02
DAV:   8    -0.538733729189E+03   -0.15168E-04   -0.37582E-04  9120   0.121E-01    0.287E-02
DAV:   9    -0.538733726990E+03    0.21990E-05   -0.30560E-05  4215   0.110E-01
   1 F= -.53873373E+03 E0= -.53873373E+03  d E =-.351418E-82

AgN2O6, as DFT relaxed it:
P21/c; a 4.425, b 6.244, c 8.354, α 90.0, β 109.4, γ 90.0
Ag 2a 0.000 0.000 0.000
N 4e 0.693 0.315 0.172
O 4e 0.629 0.200 0.040
O 4e 0.967 0.292 0.284
O 4e 0.495 0.439 0.189
Ag has 4 O at 2.17–2.19 Å; N has 3 O at 1.21–1.27 Å.

The relaxation of AgN2O6 on the coarser k-mesh, printed by the script:
step   energy/eV  volume/Å³  force/(eV/Å)  pressure/GPa  cycles
   1  -147.69927    252.272        0.2706        -1.095      20
   2  -147.75735    247.253        0.2872        -0.898      12
   3   -147.8248    241.112        0.2983         -0.68      11
   4  -147.87807    235.978        0.2952        -0.474      12
   5   -147.9237    231.071        0.3066         -0.23      12
   6  -147.95874    226.461        0.2266        -0.218      12
   7  -147.98211     221.39        0.2948         0.338      12
   8  -147.99132    216.478        0.0368        -0.019      12
   9  -147.99421    216.342        0.0934         0.315      11
  10  -147.99605    218.022        0.0374        -0.082      12
  11  -147.99702     217.72        0.0195        -0.086      11

VASP's OSZICAR for AgN2O6, on the final 6×4×3 k-mesh:
       N       E                     dE             d eps       ncg     rms          rms(c)
DAV:   1     0.212399592666E+04    0.21240E+04   -0.75709E+04 11464   0.180E+03
DAV:   2     0.290439781909E+02   -0.20950E+04   -0.19278E+04 13488   0.965E+02
DAV:   3    -0.204303521246E+03   -0.23335E+03   -0.22516E+03 16768   0.301E+02
DAV:   4    -0.215864588117E+03   -0.11561E+02   -0.11224E+02 17408   0.842E+01
DAV:   5    -0.216523068505E+03   -0.65848E+00   -0.64845E+00 17648   0.144E+01
DAV:   6    -0.216566701604E+03   -0.43633E-01   -0.43383E-01 16880   0.432E+00    0.296E+01
DAV:   7    -0.150147419695E+03    0.66419E+02   -0.59359E+01 16600   0.518E+01    0.153E+01
DAV:   8    -0.148065068699E+03    0.20824E+01   -0.63426E+00 17288   0.201E+01    0.950E+00
DAV:   9    -0.147877910410E+03    0.18716E+00   -0.14484E+00 17264   0.102E+01    0.628E+00
DAV:  10    -0.147961929944E+03   -0.84020E-01   -0.73451E-01 13752   0.964E+00    0.184E+00
DAV:  11    -0.147990596072E+03   -0.28666E-01   -0.63944E-02 16904   0.234E+00    0.103E+00
DAV:  12    -0.147995531074E+03   -0.49350E-02   -0.26284E-02 15752   0.204E+00    0.329E-01
DAV:  13    -0.147996727325E+03   -0.11963E-02   -0.40483E-03 16560   0.556E-01    0.210E-01
DAV:  14    -0.147996999079E+03   -0.27175E-03   -0.12098E-03 16816   0.358E-01    0.101E-01
DAV:  15    -0.147996936022E+03    0.63057E-04   -0.34025E-04 17184   0.191E-01    0.459E-02
DAV:  16    -0.147996973816E+03   -0.37794E-04   -0.11626E-04 15992   0.101E-01    0.252E-02
DAV:  17    -0.147996972563E+03    0.12528E-05   -0.12736E-05  9968   0.489E-02
   1 F= -.14799697E+03 E0= -.14799697E+03  d E =-.541990E-11  mag=     2.0000

N2O5, as DFT relaxed it:
P63/mmc; a 5.360, b 5.360, c 6.370, α 90.0, β 90.0, γ 120.0
N 2d 0.667 0.333 0.250
N 2b 0.000 0.000 0.750
O 4f 0.333 0.667 0.574
O 6h 0.865 0.730 0.750
N has 2 or 3 O at 1.12–1.25 Å.

The relaxation of N2O5 on the coarser k-mesh, printed by the script:
step  energy/eV  volume/Å³  force/(eV/Å)  pressure/GPa  cycles
   1  -95.95994    163.507        0.3128        -0.392       7
   2  -95.96674    160.258         0.346         0.151       9
   3  -95.97534    158.783        0.1273         0.027      10
   4  -95.97852    158.462         0.018        -0.157      10

VASP's OSZICAR for N2O5, on the final 5×5×4 k-mesh:
       N       E                     dE             d eps       ncg     rms          rms(c)
DAV:   1    -0.960063178358E+02   -0.96006E+02   -0.18201E+00  2260   0.205E+01    0.146E+00
DAV:   2    -0.959782168328E+02    0.28101E-01   -0.14512E-01  2752   0.428E+00    0.604E-01
DAV:   3    -0.959781100347E+02    0.10680E-03   -0.18935E-02  2780   0.955E-01    0.294E-01
DAV:   4    -0.959783160209E+02   -0.20599E-03   -0.12727E-03  2968   0.371E-01    0.119E-01
DAV:   5    -0.959784226180E+02   -0.10660E-03   -0.14904E-04  2672   0.104E-01    0.346E-02
DAV:   6    -0.959784396620E+02   -0.17044E-04   -0.42434E-05  2648   0.593E-02    0.883E-03
DAV:   7    -0.959784408283E+02   -0.11663E-05   -0.25339E-06  1440   0.208E-02
   1 F= -.95978441E+02 E0= -.95978441E+02  d E =-.536663E-13

NO2, as DFT relaxed it:
Im-3; a 7.600, b 7.600, c 7.600, α 90.0, β 90.0, γ 90.0
N 12d 0.000 0.000 0.382
O 24g 0.500 0.356 0.822
N has 2 O at 1.19 Å.

The relaxation of NO2 on the coarser k-mesh, printed by the script:
step   energy/eV  volume/Å³  force/(eV/Å)  pressure/GPa  cycles
   1  -127.05776     250.98        0.2025        -0.664       8
   2  -127.08873    245.994        0.2188        -0.504       9
   3  -127.15966    233.093        0.2122        -0.171      10
   4  -127.19362    220.651        0.1681         0.265      10
   5  -127.19627    218.747        0.0226        -0.081       9
   6  -127.19689    219.495        0.0066        -0.235      11

VASP's OSZICAR for NO2, on the final 4×4×4 k-mesh:
       N       E                     dE             d eps       ncg     rms          rms(c)
DAV:   1    -0.127238573952E+03   -0.12724E+03   -0.21551E+00  1340   0.207E+01    0.178E+00
DAV:   2    -0.127194246354E+03    0.44328E-01   -0.23056E-01  1776   0.551E+00    0.658E-01
DAV:   3    -0.127196336509E+03   -0.20902E-02   -0.22684E-02  1828   0.104E+00    0.372E-01
DAV:   4    -0.127196883068E+03   -0.54656E-03   -0.24009E-03  1944   0.401E-01    0.114E-01
DAV:   5    -0.127196917839E+03   -0.34771E-04   -0.48435E-04  1952   0.229E-01    0.426E-02
DAV:   6    -0.127196896824E+03    0.21015E-04   -0.73402E-05  1880   0.912E-02    0.554E-03
DAV:   7    -0.127196899216E+03   -0.23924E-05   -0.83530E-06  1096   0.189E-02
   1 F= -.12719690E+03 E0= -.12719690E+03  d E =-.100399E-28

AgN5O14, as DFT relaxed it:
P21/c; a 7.580, b 7.952, c 9.103, α 90.0, β 117.7, γ 90.0
Ag 2d 0.500 0.500 0.000
N 4e 0.367 0.074 0.736
N 4e 0.192 0.742 0.856
N 2a 0.000 0.000 0.000
O 4e 0.523 0.045 0.199
O 4e 0.327 0.383 0.083
O 4e 0.716 0.660 0.704
O 4e 0.742 0.232 0.995
O 4e 0.111 0.100 0.014
O 4e 0.742 0.110 0.693
O 4e 0.933 0.172 0.254
Ag has 4 O at 2.02–2.05 Å; N has 2 or 3 O at 1.12–1.33 Å.

The relaxation of AgN5O14 on the coarser k-mesh, printed by the script:
step   energy/eV  volume/Å³  force/(eV/Å)  pressure/GPa  cycles
   1  -297.78511    547.052        0.4499         -0.71       8
   2  -297.87883    536.182        0.4774        -0.503      10
   3  -298.00002    521.218        0.4383        -0.337      10
   4  -298.09065    505.683        0.3552        -0.108      10
   5  -298.14724    489.639        0.1569        -0.161       9
   6  -298.14218    480.378        0.1221         0.205      10
   7  -298.15329    483.897        0.1112        -0.275      11
   8  -298.15352    484.939        0.0631        -0.098      10
   9   -298.1545     486.56        0.0546        -0.089      10
  10  -298.15483    486.605        0.0738        -0.273      10
  11  -298.15636     485.94        0.0124        -0.152      10

VASP's OSZICAR for AgN5O14, on the final 4×3×3 k-mesh:
       N       E                     dE             d eps       ncg     rms          rms(c)
DAV:   1    -0.298208125040E+03   -0.29821E+03   -0.60629E+00  5920   0.222E+01    0.256E+00
DAV:   2    -0.298156106048E+03    0.52019E-01   -0.54795E-01  7728   0.628E+00    0.124E+00
DAV:   3    -0.298156757814E+03   -0.65177E-03   -0.62518E-02  7488   0.208E+00    0.716E-01
DAV:   4    -0.298156300846E+03    0.45697E-03   -0.89417E-03  7880   0.725E-01    0.296E-01
DAV:   5    -0.298156627399E+03   -0.32655E-03   -0.18360E-03  7488   0.265E-01    0.805E-02
DAV:   6    -0.298156636767E+03   -0.93679E-05   -0.18985E-04  7472   0.965E-02    0.285E-02
DAV:   7    -0.298156635118E+03    0.16485E-05   -0.39519E-05  4640   0.401E-02
   1 F= -.29815664E+03 E0= -.29815664E+03  d E =-.101780E-72

N, as DFT relaxed it:
P42/mnm; a 3.963, b 3.963, c 5.140, α 90.0, β 90.0, γ 90.0
N 4f 0.902 0.902 0.000
N has 1 neighbours at 1.10 Å.

The relaxation of N on the coarser k-mesh, printed by the script:
step  energy/eV  volume/Å³  force/(eV/Å)  pressure/GPa  cycles
   1  -36.09055     89.163        0.7985          0.74       8
   2   -36.0929     87.388        0.8177         0.817       9
   3  -36.09998     82.655        0.3877         0.419       8
   4  -36.10111     82.069        0.0048        -0.115       8
   5  -36.10132     81.142        0.0217        -0.126       8
   6  -36.10168     80.093        0.0029        -0.033       7
   7  -36.10164     80.718        0.0047        -0.097       9

VASP's OSZICAR for N, on the final 8×8×7 k-mesh:
       N       E                     dE             d eps       ncg     rms          rms(c)
DAV:   1    -0.361053631932E+02   -0.36105E+02   -0.62533E-01  2880   0.129E+01    0.654E-01
DAV:   2    -0.361016075842E+02    0.37556E-02   -0.13183E-02  3856   0.107E+00    0.344E-01
DAV:   3    -0.361016013584E+02    0.62258E-05   -0.34395E-03  4232   0.624E-01    0.723E-02
DAV:   4    -0.361016443122E+02   -0.42954E-04   -0.12937E-04  4576   0.113E-01    0.242E-02
DAV:   5    -0.361016557763E+02   -0.11464E-04   -0.96922E-06  3792   0.270E-02    0.373E-03
DAV:   6    -0.361016569984E+02   -0.12221E-05   -0.75123E-07  3240   0.107E-02    0.120E-03
DAV:   7    -0.361016577201E+02   -0.72174E-06   -0.36363E-07  3216   0.700E-03
   1 F= -.36101658E+02 E0= -.36101658E+02  d E =-.258984E-11
